# A search for the first reaction for S1: K4CrIr2O8

Its self-consistent runs, the preliminary ones and those for corrections included. Energies and band edges depend on the cutoff and k-points, and different programs and functionals share no zero
| Program | Functional | Cutoff (eV) | Cell | Å³/atom | k-points | Energy (eV) | Pressure (GPa) | Largest force (eV/Å) |
| --- | --- | --- | --- | --- | --- | --- | --- | --- |
| VASP | r2scan+rvv10 (spin) | 500 | K8Cr4O16 | 16.925 | 6 | −284.39742 |  | 0.3040 |
| VASP | r2scan+rvv10 | 600 | K8Cr4O16 | 15.991 | 5 | −284.65547 | 0.025 | 0.0145 |
| VASP | r2scan+rvv10 | 600 | K8Cr4O16 | 15.991 | 16 | −284.65645 | −0.056 | 0.0129 |
| VASP | r2scan+rvv10 (spin) | 500 | K3Ir1O4 | 17.762 | 9 | −111.51747 |  | 0.1049 |
| VASP | r2scan+rvv10 (spin) | 600 | K3Ir1O4 | 17.081 | 9 | −111.55296 | −0.027 | 0.0016 |
| VASP | r2scan+rvv10 (spin) | 600 | K3Ir1O4 | 17.081 | 30 | −111.55493 | −0.023 | 0.0044 |
| VASP | r2scan+rvv10 | 500 | K3Ir1O4 | 17.081 | 13 | −110.87739 |  | 0.0024 |
| VASP | r2scan+rvv10 (spin) | 500 | K3Ir1O4 | 17.081 | 13 | −111.54655 |  | 0.0046 |
| VASP | r2scan+rvv10 (spin) | 500 | K6Ir2O8 | 17.081 | 10 | −223.08209 |  | 0.0076 |
| VASP | r2scan+rvv10 (spin) | 500 | K6Ir2O8 | 17.081 | 12 | −223.08597 |  | 0.0057 |
| VASP | r2scan+rvv10 (spin) | 600 | K3Ir1O4 | 17.081 | 27 | −111.55494 | −0.024 | 0.0047 |
| VASP | r2scan+rvv10 (spin) | 500 | K12Ir12O36 | 14.113 | 4 | −1012.69524 |  | 0.1643 |
| VASP | r2scan+rvv10 | 600 | K12Ir12O36 | 13.895 | 4 | −1012.74924 | 0.063 | 0.0134 |
| VASP | r2scan+rvv10 (spin) | 500 | K12Ir12O36 | 13.895 | 4 | −1012.67920 |  | 0.0216 |
| VASP | r2scan+rvv10 | 500 | K12Ir12O36 | 13.895 | 4 | −1012.67104 |  | 0.0244 |
| VASP | r2scan+rvv10 (spin) | 500 | K12Ir12O36 | 13.895 | 4 | −1012.76853 |  | 0.0972 |
| VASP | r2scan+rvv10 (spin) | 500 | K12Ir12O36 | 13.895 | 6 | −1012.66941 |  | 0.0261 |
| VASP | r2scan+rvv10 (spin) | 600 | K12Ir12O36 | 13.895 | 8 | −1012.74158 | 0.069 | 0.0204 |
| VASP | r2scan+rvv10 (spin) | 600 | K12Ir12O36 | 13.895 | 8 | −1012.83064 | 0.308 | 0.1227 |
| VASP | r2scan+rvv10 (spin) | 500 | Mg4O8 | 9.434 | 8 | −85.56784 |  | 0.1088 |
| VASP | r2scan+rvv10 | 600 | Mg4O8 | 9.289 | 6 | −85.58660 | 0.085 | 0.0065 |
| VASP | r2scan+rvv10 | 600 | Mg4O8 | 9.289 | 22 | −85.58614 | 0.089 | 0.0067 |
| VASP | r2scan+rvv10 (spin) | 500 | Mg1O1 | 9.263 | 16 | −15.89598 |  | 0.0000 |
| VASP | r2scan+rvv10 | 600 | Mg1O1 | 9.173 | 16 | −15.89379 | 0.041 | 0.0000 |
| VASP | r2scan+rvv10 | 600 | Mg1O1 | 9.173 | 47 | −15.89402 | 0.042 | 0.0000 |
| VASP | r2scan+rvv10 (spin) | 500 | Mg12O12 | 9.341 | 7 | −189.66485 |  | 0.0317 |
| VASP | r2scan+rvv10 | 600 | Mg12O12 | 9.227 | 6 | −189.64492 | 0.024 | 0.0032 |
| VASP | r2scan+rvv10 | 600 | Mg12O12 | 9.227 | 14 | −189.64770 | 0.016 | 0.0028 |
| VASP | r2scan+rvv10 (spin) | 500 | Mg8O8 | 9.372 | 8 | −126.07959 |  | 0.0653 |
| VASP | r2scan+rvv10 | 600 | Mg8O8 | 9.251 | 8 | −126.07333 | 0.035 | 0.0068 |
| VASP | r2scan+rvv10 | 600 | Mg8O8 | 9.251 | 21 | −126.07384 | 0.040 | 0.0067 |
| VASP | r2scan+rvv10 (spin) | 500 | Mg6Cr1O8 | 9.772 | 4 | −129.68160 |  | 0.0476 |
| VASP | r2scan+rvv10 (spin) | 600 | Mg6Cr1O8 | 9.662 | 8 | −129.70435 | −0.094 | 0.0079 |
| VASP | r2scan+rvv10 | 500 | Mg6Cr1O8 | 9.662 | 10 | −128.30253 |  | 0.0940 |
| VASP | r2scan+rvv10 (spin) | 500 | Mg6Cr1O8 | 9.662 | 10 | −129.69228 |  | 0.0216 |
| VASP | r2scan+rvv10 (spin) | 500 | Mg12Cr2O16 | 9.662 | 15 | −259.65856 |  | 0.5094 |
| VASP | r2scan+rvv10 (spin) | 500 | Mg6Cr1O8 | 9.662 | 11 | −129.69266 |  | 0.0185 |
| VASP | r2scan+rvv10 (spin) | 500 | Mg6Cr1O8 | 11.026 | 10 | −128.39331 |  | 0.9717 |
| VASP | r2scan+rvv10 (spin) | 500 | Mg12Cr2O16 | 11.026 | 12 | −256.76256 |  | 1.1796 |
| VASP | r2scan+rvv10 (spin) | 500 | Mg6Cr1O8 | 11.026 | 10 | −128.39015 |  | 0.9713 |
| VASP | r2scan+rvv10 (spin) | 500 | Mg6Cr1O8 | 9.660 | 13 | −129.84832 |  | 0.1770 |
| VASP | r2scan+rvv10 (spin) | 500 | Mg6Cr1O8 | 9.662 | 8 | −129.68827 |  | 0.0213 |
| VASP | r2scan+rvv10 (spin) | 500 | Mg6Cr1O8 | 9.660 | 13 | −129.70486 |  | 0.0318 |
| VASP | r2scan+rvv10 (spin) | 500 | Mg6Cr1O8 | 9.660 | 13 | −129.80294 |  | 0.0582 |
| VASP | r2scan+rvv10 (spin) | 500 | Mg6Cr1O8 | 9.660 | 13 | −129.66520 |  | 0.0586 |
| VASP | r2scan+rvv10 (spin) | 600 | Mg12Cr2O16 | 9.675 | 6 | −259.75609 | −0.106 | 0.0386 |
| VASP | r2scan+rvv10 (spin) | 500 | K6Ir4O12 | 16.124 | 6 | −357.27965 |  | 0.1841 |
| VASP | r2scan+rvv10 (spin) | 600 | K6Ir4O12 | 15.927 | 6 | −357.45342 | 0.028 | 0.0346 |
| VASP | r2scan+rvv10 (spin) | 600 | K6Ir4O12 | 15.927 | 26 | −357.44419 | 0.036 | 0.0429 |
| VASP | r2scan+rvv10 | 500 | K6Ir4O12 | 15.927 | 12 | −357.31578 |  | 0.4337 |
| VASP | r2scan+rvv10 (spin) | 500 | K6Ir4O12 | 15.927 | 12 | −357.42645 |  | 0.0606 |
| VASP | r2scan+rvv10 (spin) | 500 | K6Ir4O12 | 15.927 | 12 | −357.40667 |  | 0.3089 |
| VASP | r2scan+rvv10 (spin) | 500 | K6Ir4O12 | 15.927 | 12 | −357.42641 |  | 0.0511 |
| VASP | r2scan+rvv10 (spin) | 500 | K6Ir4O12 | 15.927 | 12 | −357.42639 |  | 0.0505 |
| VASP | r2scan+rvv10 (spin) | 500 | K6Ir4O12 | 15.927 | 12 | −357.42638 |  | 0.0479 |
| VASP | r2scan+rvv10 (spin) | 600 | K6Ir4O12 | 15.958 | 6 | −357.47469 | −0.003 | 0.0134 |
| VASP | r2scan+rvv10 (spin) | 600 | K6Ir4O12 | 15.958 | 15 | −357.47492 | 0.025 | 0.0122 |
| VASP | r2scan+rvv10 (spin) | 500 | K8Ir12O28 | 12.794 | 6 | −915.02301 |  | 0.5199 |
| VASP | r2scan+rvv10 (spin) | 600 | K8Ir12O28 | 12.692 | 9 | −915.14357 | 0.025 | 0.0119 |
| VASP | r2scan+rvv10 | 500 | K8Ir12O28 | 12.692 | 12 | −914.27626 |  | 0.6320 |
| VASP | r2scan+rvv10 (spin) | 500 | K8Ir12O28 | 12.692 | 12 | −915.11207 |  | 0.0420 |
| VASP | r2scan+rvv10 (spin) | 500 | K8Ir12O28 | 12.692 | 12 | −915.04324 |  | 0.1014 |
| VASP | r2scan+rvv10 (spin) | 500 | K8Ir12O28 | 12.692 | 12 | −914.95336 |  | 0.3304 |
| VASP | r2scan+rvv10 (spin) | 500 | K8Ir12O28 | 12.692 | 12 | −915.11206 |  | 0.0428 |
| VASP | r2scan+rvv10 (spin) | 500 | K8Ir12O28 | 12.692 | 12 | −914.91137 |  | 0.3328 |
| VASP | r2scan+rvv10 (spin) | 500 | K8Ir12O28 | 12.692 | 12 | −915.09984 |  | 0.0297 |
| VASP | r2scan+rvv10 (spin) | 500 | K8Ir12O28 | 12.692 | 12 | −914.96131 |  | 0.3433 |
| VASP | r2scan+rvv10 (spin) | 600 | K8Ir12O28 | 12.692 | 24 | −915.13718 | 0.000 | 0.0280 |
